# Excerpts of the DFT runs: KRbTlP3O9

Calculated with VASP (r²SCAN+rVV10).

The nominal charges in KRbTlP3O9 are K +1, Rb +1, Tl +1, P +5 and O -2.

VASP, the last line of OSZICAR for every state that had DFT:
polymorph F1, state F1-1, 60 atoms: 1 F= -.76010584E+03 E0= -.76010584E+03  d E =-.205587E-17
    E0 / atoms = -760.10584 / 60 = -12.66843 eV
polymorph F1, state F1-287, 60 atoms: 1 F= -.76005697E+03 E0= -.76005697E+03  d E =-.914559E-86
    E0 / atoms = -760.05697 / 60 = -12.66762 eV
polymorph F1, state F1-1250, 60 atoms: 1 F= -.76003528E+03 E0= -.76003528E+03  d E =-.466262E-20
    E0 / atoms = -760.03528 / 60 = -12.66725 eV
polymorph F2, state F2-1, 60 atoms: 1 F= -.76002032E+03 E0= -.76002032E+03  d E =-.743424E-12
    E0 / atoms = -760.02032 / 60 = -12.66701 eV
polymorph F1, state F1-2576, 60 atoms: 1 F= -.76000639E+03 E0= -.76000639E+03  d E =-.114372E-13
    E0 / atoms = -760.00639 / 60 = -12.66677 eV
polymorph F1, state F1-SQS, 60 atoms: 1 F= -.76000185E+03 E0= -.76000185E+03  d E =-.239059-121
    E0 / atoms = -760.00185 / 60 = -12.66670 eV
polymorph F2, state F2-229, 60 atoms: 1 F= -.75999306E+03 E0= -.75999306E+03  d E =-.830702E-16
    E0 / atoms = -759.99306 / 60 = -12.66655 eV
polymorph F2, state F2-895, 60 atoms: 1 F= -.75997007E+03 E0= -.75997007E+03  d E =-.571434-114
    E0 / atoms = -759.97007 / 60 = -12.66617 eV
polymorph F2, state F2-1592, 60 atoms: 1 F= -.75995824E+03 E0= -.75995824E+03  d E =-.186656E-30
    E0 / atoms = -759.95824 / 60 = -12.66597 eV
polymorph S1491, state S1489, 60 atoms: 1 F= -.75944800E+03 E0= -.75944800E+03  d E =-.545157E-27
    E0 / atoms = -759.44800 / 60 = -12.65747 eV
polymorph S1491, state S1491, 60 atoms: 1 F= -.75944436E+03 E0= -.75944436E+03  d E =-.927996E-33
    E0 / atoms = -759.44436 / 60 = -12.65741 eV
polymorph F3, state F3-1, 60 atoms: 1 F= -.75942187E+03 E0= -.75942187E+03  d E =-.640552E-26
    E0 / atoms = -759.42187 / 60 = -12.65703 eV
polymorph F3, state F3-243, 60 atoms: 1 F= -.75936877E+03 E0= -.75936877E+03  d E =-.562833E-42
    E0 / atoms = -759.36877 / 60 = -12.65615 eV
polymorph S1390, state S1390, 30 atoms: 1 F= -.37967898E+03 E0= -.37967898E+03  d E =-.328327E-98
    E0 / atoms = -379.67898 / 30 = -12.65597 eV
polymorph F3, state F3-880, 60 atoms: 1 F= -.75935308E+03 E0= -.75935308E+03  d E =-.236595E-26
    E0 / atoms = -759.35308 / 60 = -12.65588 eV
polymorph S1487, state S1488, 30 atoms: 1 F= -.37966475E+03 E0= -.37966475E+03  d E =-.334254E-24
    E0 / atoms = -379.66475 / 30 = -12.65549 eV
polymorph S1487, state S1487, 30 atoms: 1 F= -.37966317E+03 E0= -.37966317E+03  d E =-.761614E-24
    E0 / atoms = -379.66317 / 30 = -12.65544 eV
polymorph F3, state F3-1576, 60 atoms: 1 F= -.75930405E+03 E0= -.75930405E+03  d E =-.793991E-23
    E0 / atoms = -759.30405 / 60 = -12.65507 eV
polymorph S1490, state S1490, 60 atoms: 1 F= -.75928429E+03 E0= -.75928429E+03  d E =-.303345E-49
    E0 / atoms = -759.28429 / 60 = -12.65474 eV
polymorph S1493, state S1493, 60 atoms: 1 F= -.75925122E+03 E0= -.75925122E+03  d E =-.129943E-31
    E0 / atoms = -759.25122 / 60 = -12.65419 eV
polymorph S1494, state S1494, 60 atoms: 1 F= -.75924821E+03 E0= -.75924821E+03  d E =-.436356E-60
    E0 / atoms = -759.24821 / 60 = -12.65414 eV
polymorph S1746, state S1746, 60 atoms: 1 F= -.75912383E+03 E0= -.75912383E+03  d E =-.848493E-61
    E0 / atoms = -759.12383 / 60 = -12.65206 eV
polymorph S1829, state S1829, 60 atoms: 1 F= -.75823833E+03 E0= -.75823833E+03  d E =-.143948E-17
    E0 / atoms = -758.23833 / 60 = -12.63731 eV
polymorph S1898, state S1898, 15 atoms: 1 F= -.18953296E+03 E0= -.18953296E+03  d E =-.306821E-27
    E0 / atoms = -189.53296 / 15 = -12.63553 eV

VASP's OSZICAR for state F1-1250:
       N       E                     dE             d eps       ncg     rms          rms(c)
DAV:   1    -0.760324123683E+03   -0.76032E+03   -0.16096E+01  8448   0.246E+01    0.359E+01
DAV:   2    -0.760092676139E+03    0.23145E+00   -0.23792E+00  9120   0.901E+00    0.226E+01
DAV:   3    -0.760120955500E+03   -0.28279E-01   -0.14800E+00 10352   0.693E+00    0.490E+00
DAV:   4    -0.760031497312E+03    0.89458E-01   -0.41291E-01  9528   0.408E+00    0.181E+00
DAV:   5    -0.760044950076E+03   -0.13453E-01   -0.27695E-01 10544   0.183E+00    0.181E+00
DAV:   6    -0.760036437870E+03    0.85122E-02   -0.39829E-02 10336   0.117E+00    0.112E+00
DAV:   7    -0.760036133984E+03    0.30389E-03   -0.27201E-02 10568   0.742E-01    0.251E-01
DAV:   8    -0.760035583454E+03    0.55053E-03   -0.54093E-03 10272   0.358E-01    0.443E-01
DAV:   9    -0.760035596951E+03   -0.13497E-04   -0.50396E-03 10776   0.319E-01    0.416E-01
DAV:  10    -0.760035463326E+03    0.13363E-03   -0.48740E-04  8472   0.119E-01    0.205E-01
DAV:  11    -0.760035296170E+03    0.16716E-03   -0.64542E-04 10416   0.138E-01    0.325E-02
DAV:  12    -0.760035278383E+03    0.17786E-04   -0.17354E-04  7512   0.578E-02
   1 F= -.76003528E+03 E0= -.76003528E+03  d E =-.466262E-20

VASP's OUTCAR for state F1-1250, positions and forces, with the atoms in the order O O O O O O O O O O O O O O O O O O O O O O O O O O O O O O O O O O O O P P P P P P P P P P P P K K K K Rb Rb Rb Rb Tl Tl Tl Tl:
 POSITION                                       TOTAL-FORCE (eV/Angst)
 -----------------------------------------------------------------------------------
      4.93223      9.59905      8.44140        -0.003602      0.003841      0.003706
      4.16281      3.95464      2.64831        -0.000103      0.005153      0.001213
      1.97934      5.01398      3.36734         0.001505      0.002070      0.003292
      2.83150     10.68096      9.33660         0.002573      0.000934     -0.006158
      7.45469      1.54129      7.92243         0.002049      0.007376      0.003393
      2.34778      2.23793      2.16637        -0.010475     -0.004097     -0.003041
      6.70242      2.54058      3.80157         0.002258      0.003053      0.004357
      4.10915      1.97648      9.74255        -0.007363      0.001912     -0.000499
      3.40475     10.73642      6.85148         0.004236     -0.006002      0.004153
      4.64366      2.18715      0.97435         0.009458      0.000856     -0.008115
      3.41542      3.97372      5.09164        -0.000549     -0.002749      0.003617
      1.83901      2.10430     10.95697         0.004795     -0.001579     -0.002729
      2.10578      2.68438      8.48597        -0.004754     -0.003042     -0.000325
      1.78271      7.42348      2.65242         0.000086      0.000940     -0.001676
      7.20093      8.41167      3.44666         0.000493     -0.003447     -0.001327
      7.48788      3.66529      9.18962         0.005185      0.000910     -0.000846
      4.96124      5.10647      8.04432        -0.001187     -0.001073      0.000908
      7.56723      5.64898      2.08143        -0.007454     -0.003216     -0.001971
      4.23394      6.09405      3.86638         0.002719      0.003759     -0.001812
      1.75747      5.40562      9.65034         0.001697      0.001480     -0.000611
      8.26385      3.70314      6.75810        -0.001706     -0.000612     -0.000611
      2.30160      5.71457      0.93357         0.005759     -0.001046     -0.005540
      1.13367      7.40751      5.12511        -0.003928      0.002556     -0.001519
      7.10165      5.36118     10.95525         0.000315      0.000003     -0.007393
      7.27655      6.07990      8.50524         0.002132     -0.004619      0.003071
      6.46247      0.42082      2.57240         0.004072      0.002139      0.004124
      4.37149      1.56407      3.43033         0.005163     -0.002686     -0.000027
      5.15955      7.22468      9.28968        -0.000517      0.000562     -0.000110
      2.63123      8.57710      8.03840         0.001338      0.001716      0.003433
      5.16793      9.12544      2.23418        -0.006877     -0.000089     -0.001917
      1.86582      9.55922      3.90981         0.003451      0.000682      0.002269
      7.00683      8.93917      9.61660         0.004043     -0.000006     -0.001421
      5.85503      7.20716      6.83394         0.000992      0.001638      0.002479
      7.40637      8.99356      0.96554        -0.003068      0.002040     -0.000851
      5.87117      0.43904      5.05452        -0.004657     -0.003861     -0.002649
      4.78683      9.04222     10.92903         0.000518     -0.000964     -0.003938
      3.38676      9.86056      8.05387         0.000003      0.002156     -0.004056
      3.82015      2.44590      2.18478        -0.003034      0.000123      0.005831
      3.50076      4.80146      3.86066        -0.001308      0.000462     -0.001536
      2.62633      1.80870      9.73244         0.002546      0.000943      0.002534
      8.16582      2.84679      7.96474        -0.000932     -0.001913      0.000992
      1.45650      5.92584      2.13868        -0.000301      0.001602      0.004847
      1.16447      8.24607      3.90036         0.000953     -0.001823      0.002741
      7.85830      5.15354      9.69277        -0.006089     -0.001781      0.002075
      5.75450      6.36760      8.05293         0.000371      0.001286     -0.000202
      6.64706      9.29208      2.20640         0.004135     -0.000389      0.001414
      5.91379      1.28156      3.82845         0.000983      0.000731      0.001105
      5.53468      8.74712      9.68009        -0.003992      0.000455      0.000756
      7.40215      3.00578      1.13058        -0.000474      0.000245     -0.005743
      1.60934      1.79255      4.83090        -0.000571     -0.000348      0.001749
      2.47994      5.92366      7.00911         0.001266     -0.000222      0.004872
      7.71848      9.33945      6.99354        -0.000291     -0.000730      0.002686
      6.64869      1.16746     10.77366         0.000304     -0.001791     -0.000388
      5.06633      6.46927      1.04023        -0.000482      0.001691     -0.003402
      6.78968      5.19415      4.86902         0.000970     -0.000301      0.001377
      2.65187      9.93556      1.12794         0.000066     -0.001412     -0.003093
      4.84992      2.40930      7.00229        -0.001524      0.000694      0.001745
      4.31452      4.58628     10.78772        -0.000025     -0.002221     -0.001884
      1.98298      8.01321     10.73204        -0.000610     -0.000324     -0.000805
      4.41841      8.71289      4.89782        -0.000563     -0.001668      0.001456
 -----------------------------------------------------------------------------------
    total drift:                               -0.004532      0.007484      0.003484
